# Phonons of BeSe2Cl10 in DFT: Be6Si2SeCl24

Calculated with VASP (r²SCAN+rVV10) and phonopy.

## The displacements

| Run | Atom | Displacement (Å) | Energy above the undisplaced cell (meV) | Restoring force over displacement (eV/Å²) | Electronic steps |
| --- | --- | --- | --- | --- | --- |
| 1 | Be 1 | −0.0056 0.0162 0.0104 | 1.97 | 9.338 | 8 |
| 2 | Be 1 | 0.0200 0.0000 0.0001 | 1.15 | 7.265 | 8 |
| 3 | Cl 5 | −0.0056 0.0162 0.0104 | 0.34 | 2.004 | 8 |
| 4 | Cl 5 | −0.0056 −0.0162 0.0104 | 2.34 | 11.802 | 8 |
| 5 | Cl 5 | 0.0200 0.0000 0.0001 | 0.55 | 3.600 | 8 |
| 6 | Cl 9 | −0.0056 0.0162 0.0104 | 1.10 | 2.768 | 8 |
| 7 | Cl 9 | −0.0056 −0.0162 0.0104 | 1.53 | 7.562 | 8 |
| 8 | Cl 9 | 0.0200 0.0000 0.0001 | 0.76 | 5.288 | 8 |
| 9 | Cl 13 | −0.0056 0.0162 0.0104 | 0.68 | 4.661 | 8 |
| 10 | Cl 13 | 0.0200 0.0000 0.0001 | 0.95 | 2.474 | 8 |
| 11 | Cl 17 | −0.0056 0.0162 0.0104 | 0.60 | 2.255 | 8 |
| 12 | Cl 17 | −0.0056 −0.0162 0.0104 | −0.08 | 1.629 | 8 |
| 13 | Cl 17 | 0.0200 0.0000 0.0001 | 1.93 | 8.161 | 8 |
| 14 | Cl 25 | −0.0056 0.0162 0.0104 | 0.52 | 2.100 | 8 |
| 15 | Cl 25 | −0.0056 −0.0162 0.0104 | 1.93 | 10.514 | 8 |
| 16 | Cl 25 | 0.0200 0.0000 0.0001 | 0.95 | 4.456 | 8 |
| 17 | Cl 41 | −0.0056 0.0162 0.0104 | 0.84 | 3.867 | 8 |
| 18 | Cl 41 | 0.0200 0.0000 0.0001 | 1.41 | 7.260 | 8 |
| 19 | Se 45 | −0.0056 0.0162 0.0104 | 3.35 | 14.452 | 8 |
| 20 | Se 45 | −0.0056 −0.0162 0.0104 | 2.15 | 13.359 | 8 |
| 21 | Se 45 | 0.0200 0.0000 0.0001 | 2.84 | 14.070 | 8 |
| 22 | Be 1 | 0.0056 −0.0162 −0.0104 | 1.64 | 8.721 | 8 |
| 23 | Be 1 | −0.0200 0.0000 −0.0001 | 1.67 | 6.820 | 8 |
| 24 | Cl 5 | 0.0056 −0.0162 −0.0104 | 0.47 | 2.040 | 8 |
| 25 | Cl 5 | 0.0056 0.0162 −0.0104 | 2.17 | 10.775 | 8 |
| 26 | Cl 5 | −0.0200 0.0000 −0.0001 | 0.88 | 3.571 | 8 |
| 27 | Cl 9 | 0.0056 −0.0162 −0.0104 | 0.02 | 2.856 | 8 |
| 28 | Cl 9 | 0.0056 0.0162 −0.0104 | 1.63 | 8.279 | 8 |
| 29 | Cl 9 | −0.0200 0.0000 −0.0001 | 1.31 | 5.148 | 8 |
| 30 | Cl 13 | 0.0056 −0.0162 −0.0104 | 1.17 | 4.633 | 8 |
| 31 | Cl 13 | −0.0200 0.0000 −0.0001 | 0.02 | 2.440 | 8 |
| 32 | Cl 17 | 0.0056 −0.0162 −0.0104 | 0.30 | 2.229 | 8 |
| 33 | Cl 17 | 0.0056 0.0162 −0.0104 | 0.75 | 1.725 | 8 |
| 34 | Cl 17 | −0.0200 0.0000 −0.0001 | 1.43 | 8.634 | 8 |
| 35 | Cl 25 | 0.0056 −0.0162 −0.0104 | 0.33 | 2.138 | 8 |
| 36 | Cl 25 | 0.0056 0.0162 −0.0104 | 2.45 | 11.437 | 8 |
| 37 | Cl 25 | −0.0200 0.0000 −0.0001 | 0.81 | 4.377 | 8 |
| 38 | Cl 41 | 0.0056 −0.0162 −0.0104 | 0.67 | 3.717 | 8 |
| 39 | Cl 41 | −0.0200 0.0000 −0.0001 | 1.61 | 7.809 | 8 |
| 40 | Se 45 | 0.0056 −0.0162 −0.0104 | 2.26 | 13.671 | 8 |
| 41 | Se 45 | 0.0056 0.0162 −0.0104 | 3.36 | 14.254 | 8 |
| 42 | Se 45 | −0.0200 0.0000 −0.0001 | 2.71 | 13.716 | 8 |

## The run that the report quotes

```
DAV:   2    -0.400524492109E+03    0.42047E-01   -0.26951E-01   496   0.122E+00    0.282E+00
DAV:   3    -0.400526328243E+03   -0.18361E-02   -0.12850E-01   504   0.732E-01    0.562E-01
DAV:   4    -0.400525790434E+03    0.53781E-03   -0.13443E-02   488   0.303E-01    0.255E-01
DAV:   5    -0.400525823519E+03   -0.33085E-04   -0.33870E-03   504   0.118E-01    0.125E-01
DAV:   6    -0.400525868613E+03   -0.45093E-04   -0.39292E-04   496   0.495E-02    0.438E-02
DAV:   7    -0.400525889183E+03   -0.20571E-04   -0.35295E-05   480   0.164E-02    0.131E-02
DAV:   8    -0.400525889366E+03   -0.18260E-06   -0.43639E-06   344   0.580E-03
   1 F= -.40052589E+03 E0= -.40052589E+03  d E =-.456863E-15
```

```
  FREE ENERGIE OF THE ION-ELECTRON SYSTEM (eV)
  ---------------------------------------------------
  free  energy   TOTEN  =      -400.52588937 eV

  energy  without entropy=     -400.52588937  energy(sigma->0) =     -400.52588937
 POSITION                                       TOTAL-FORCE (eV/Angst)
 -----------------------------------------------------------------------------------
      5.55500      0.00000     10.69854         0.017169     -0.002973     -0.001833
      5.63905      0.00000      4.85471         0.018101     -0.004086     -0.004626
     -0.57445      0.00000     10.67167         0.011113     -0.000265     -0.017535
     -0.49040      0.00000      4.82785        -0.009857      0.028223      0.005724
      4.62611     -5.56551      5.77956         0.008836      0.005057      0.004983
      1.56138      3.53030      5.76612         0.064584      0.051863     -0.035244
     -1.50334     -5.56551      5.75269         0.009000      0.003233      0.006146
      7.69083      3.53030      5.79299         0.006506      0.000962      0.008308
      4.75564     -1.68340      5.51615         0.012947     -0.016341     -0.019084
      1.69092      7.41241      5.50271         0.013784     -0.020596     -0.013548
     -1.37380     -1.68340      5.48928         0.017560     -0.022728     -0.016838
      7.82036      7.41241      5.52958         0.012361     -0.015566     -0.020323
      5.54002     -0.00000      8.65432        -0.026323      0.000821      0.012891
      5.62407     -0.00000      2.81050        -0.024130     -0.000357      0.012558
     -0.58942     -0.00000      8.62745        -0.013107     -0.001232      0.015003
     -0.50538     -0.00000      2.78363        -0.019271     -0.002922      0.006852
      2.58481     -1.92608      2.62377        -0.014380     -0.015964      0.005432
     -3.62868     -1.92608      8.44072        -0.014262     -0.016673      0.004532
      8.71426     -1.92608      2.65064        -0.013530     -0.017171      0.005484
      2.50076     -1.92608      8.46759        -0.007713     -0.016786      0.009271
      2.50076      1.92608      8.46759         0.121661      0.015246      0.081095
      2.58480      1.92608      2.62377        -0.012771      0.017257      0.005974
     -3.62869      1.92608      8.44072        -0.019665      0.017769      0.000172
      8.71425      1.92608      2.65064        -0.013861      0.017240      0.006812
      5.85830     -3.57181      2.61082        -0.007967     -0.010136      0.006025
     -0.35520     -3.57181      8.42777        -0.002726     -0.009256      0.002130
     -0.27115     -3.57181      2.58395        -0.003272     -0.009140      0.003205
      5.77425     -3.57181      8.45464        -0.004039     -0.009700      0.003598
     -0.35520      3.57181      8.42777         0.053375     -0.038263     -0.031972
     -0.27115      3.57181      2.58395        -0.003523      0.009368      0.004317
      5.77425      3.57181      8.45464        -0.007038      0.013440      0.006644
      5.85830      3.57181      2.61082        -0.003746      0.009741      0.003291
      1.56138     -3.53030      5.76612         0.010352     -0.004492      0.004733
     -1.50334      5.56551      5.75269         0.007078     -0.003215      0.006135
      7.69083     -3.53030      5.79299         0.008643     -0.002836      0.006154
      4.62611      5.56551      5.77956         0.009234     -0.003308      0.005863
      7.82036     -7.41241      5.52958         0.010396      0.017472     -0.020823
      4.75564      1.68340      5.51614         0.007349      0.019031     -0.019846
      1.69092     -7.41241      5.50271         0.014377      0.016249     -0.016127
     -1.37380      1.68340      5.48928         0.039434     -0.000572     -0.018909
      1.38235     -0.00000     11.36656         0.006124     -0.000143     -0.004927
      1.46640      0.00000      5.52274         0.026933     -0.007843     -0.014418
     -4.74710     -0.00000     11.33969         0.002262      0.001725     -0.006916
      7.59584      0.00000      5.54961         0.000488      0.000821     -0.005511
      0.73760      2.11885      7.19657        -0.283946     -0.024019      0.002092
     -2.34712     -6.97696      7.18305        -0.002217     -0.033514      0.003608
      6.84704      2.11885      7.22335         0.017579     -0.033526      0.003389
      3.78232     -6.97696      7.20992        -0.002246     -0.034178      0.003796
     -2.34712      6.97696      7.18305        -0.000025      0.030504      0.004864
      6.84705     -2.11885      7.22335         0.000676      0.031624      0.002277
      3.78233      6.97696      7.20992        -0.000028      0.035997     -0.000172
      0.71761     -2.11885      7.19649        -0.018276      0.034159      0.005294
 -----------------------------------------------------------------------------------
    total drift:                                0.003919      0.000004     -0.012485
```

## Frequencies at the wave vectors that the supercell holds, in THz

(0.500, 0.000, 0.500): 1.17 1.32 1.36 1.66 1.70 1.82 2.09 2.38 2.44 2.59 2.76 2.84 3.10 3.12 3.60 3.81 4.44 4.62 4.74 4.82 4.83 4.96 5.40 5.56 5.76 5.85 5.92 6.19 7.00 8.87 9.75 9.99 10.54 10.60 10.90 10.98 14.86 16.31 17.22

(−0.250, 0.500, −0.250): 1.23 1.45 1.46 1.61 1.74 1.80 2.02 2.24 2.30 2.49 2.72 2.84 3.25 3.33 3.59 3.92 4.35 4.53 4.71 4.76 4.92 4.96 5.35 5.50 5.68 5.76 5.87 6.30 6.87 8.87 9.93 10.18 10.32 10.34 10.88 11.06 15.16 15.73 17.16

Further known sources of error: the form of the fit or interpolation; the phonons' missing dipole–dipole term.
